# More states and competing phases in DFT: Mg2SbP3O12

DFT here is VASP in r²SCAN+rVV10.

MgSbPO5, as DFT relaxed it:
P-1; a 5.147, b 6.482, c 6.600, α 110.3, β 107.4, γ 97.0
Mg 2i 0.172 0.132 0.779
Sb 2i 0.604 0.266 0.545
P 2i 0.160 0.682 0.885
O 2i 0.239 0.001 0.455
O 2i 0.918 0.574 0.281
O 2i 0.596 0.279 0.889
O 2i 0.267 0.831 0.773
O 2i 0.902 0.743 0.930
Mg has 6 O at 1.98–2.16 Å; Sb has 5 O at 2.00–2.31 Å; P has 4 O at 1.51–1.56 Å.

The relaxation of MgSbPO5 on the coarser k-mesh, printed by the script:
step   energy/eV  volume/Å³  force/(eV/Å)  pressure/GPa  cycles
   1  -172.64729    190.436        0.5423          1.57      10
   2  -172.63163    194.268        0.5597         0.059      12
   3  -172.67057    190.767        0.0341         0.038      10
   4   -172.6711    190.731        0.0168        -0.006       9

VASP's OSZICAR for MgSbPO5, on the final 5×4×4 k-mesh:
       N       E                     dE             d eps       ncg     rms          rms(c)
DAV:   1    -0.172646842651E+03   -0.17265E+03   -0.32203E+00 10664   0.211E+01    0.177E+00
DAV:   2    -0.172672403713E+03   -0.25561E-01   -0.50064E-01 11328   0.623E+00    0.142E+00
DAV:   3    -0.172671234635E+03    0.11691E-02   -0.55094E-02 12112   0.152E+00    0.684E-01
DAV:   4    -0.172671316445E+03   -0.81810E-04   -0.50292E-03 11872   0.851E-01    0.311E-01
DAV:   5    -0.172671291123E+03    0.25322E-04   -0.11305E-03 11768   0.260E-01    0.668E-02
DAV:   6    -0.172671287596E+03    0.35274E-05   -0.25396E-04 11200   0.211E-01    0.482E-02
DAV:   7    -0.172671272282E+03    0.15314E-04   -0.46713E-05  9448   0.823E-02    0.243E-02
DAV:   8    -0.172671265120E+03    0.71622E-05   -0.14355E-05  6528   0.690E-02    0.523E-03
DAV:   9    -0.172671264232E+03    0.88733E-06   -0.54676E-06  5712   0.471E-02
   1 F= -.17267126E+03 E0= -.17267126E+03  d E =-.113286E-18

Sb5PO10, as DFT relaxed it:
P212121; a 6.808, b 7.065, c 19.767, α 90.0, β 90.0, γ 90.0
Sb 4a 0.108 0.540 0.502
Sb 4a 0.907 0.742 0.355
Sb 4a 0.350 0.037 0.341
Sb 4a 0.596 0.027 0.196
Sb 4a 0.875 0.245 0.314
P 4a 0.096 0.093 0.526
O 4a 0.285 0.974 0.522
O 4a 0.425 0.535 0.497
O 4a 0.030 0.997 0.346
O 4a 0.654 0.426 0.253
O 4a 0.115 0.262 0.474
O 4a 0.562 0.325 0.403
O 4a 0.124 0.638 0.410
O 4a 0.769 0.219 0.700
O 4a 0.850 0.939 0.799
O 4a 0.571 0.854 0.721
Sb has 3 or 4 O at 1.94–2.31 Å; P has 4 O at 1.53–1.58 Å.

The relaxation of Sb5PO10 on the coarser k-mesh, printed by the script:
step   energy/eV  volume/Å³  force/(eV/Å)  pressure/GPa  cycles
   1  -879.33029   1004.205        0.2085        -1.793       8
   2  -879.52088    985.248        0.2138        -1.159      12
   3  -879.68515    964.605        0.1014        -0.465      12
   4  -879.70364    945.542         0.035         0.255      12
   5  -879.71202    950.706        0.0363             0      13

VASP's OSZICAR for Sb5PO10, on the final 4×4×2 k-mesh:
       N       E                     dE             d eps       ncg     rms          rms(c)
DAV:   1    -0.880636712642E+03   -0.88064E+03   -0.26781E+01 25590   0.313E+01    0.731E+00
DAV:   2    -0.879724030697E+03    0.91268E+00   -0.24975E+00 24780   0.179E+01    0.359E+00
DAV:   3    -0.879773165370E+03   -0.49135E-01   -0.68782E-01 25395   0.427E+00    0.193E+00
DAV:   4    -0.879774711518E+03   -0.15461E-02   -0.10641E-01 25860   0.381E+00    0.930E-01
DAV:   5    -0.879769069754E+03    0.56418E-02   -0.24067E-02 25785   0.184E+00    0.158E-01
DAV:   6    -0.879769523248E+03   -0.45349E-03   -0.81127E-03 24165   0.805E-01    0.114E-01
DAV:   7    -0.879769517966E+03    0.52829E-05   -0.77295E-04 23685   0.232E-01    0.740E-02
DAV:   8    -0.879769494561E+03    0.23404E-04   -0.32936E-05 11535   0.132E-01    0.220E-02
DAV:   9    -0.879769493865E+03    0.69669E-06   -0.55172E-05 11190   0.910E-02
   1 F= -.87976949E+03 E0= -.87976949E+03  d E =-.234792E-14

MgSb2O4, as DFT relaxed it:
P42/mbc; a 8.436, b 8.436, c 5.936, α 90.0, β 90.0, γ 90.0
Mg 4d 0.500 0.000 0.250
Sb 8h 0.336 0.326 0.000
O 8h 0.363 0.098 0.000
O 8g 0.676 0.176 0.250
Mg has 6 O at 2.05–2.10 Å; Sb has 3 O at 1.94–2.00 Å.

The relaxation of MgSb2O4 on the coarser k-mesh, printed by the script:
step   energy/eV  volume/Å³  force/(eV/Å)  pressure/GPa  cycles
   1  -365.57635    431.571        0.0746        -1.039      10
   2  -365.61113    422.996        0.0752         0.059      11
   3  -365.61611    422.405        0.0164         -0.02      12

VASP's OSZICAR for MgSb2O4, on the final 4×3×3 k-mesh:
       N       E                     dE             d eps       ncg     rms          rms(c)
DAV:   1    -0.366219037065E+03   -0.36622E+03   -0.13541E+01  4952   0.440E+01    0.534E+00
DAV:   2    -0.365637188249E+03    0.58185E+00   -0.15218E+00  5144   0.247E+01    0.220E+00
DAV:   3    -0.365668327671E+03   -0.31139E-01   -0.35912E-01  5208   0.386E+00    0.103E+00
DAV:   4    -0.365666629330E+03    0.16983E-02   -0.38102E-02  5112   0.327E+00    0.446E-01
DAV:   5    -0.365665735761E+03    0.89357E-03   -0.73005E-03  5320   0.133E+00    0.103E-01
DAV:   6    -0.365665774300E+03   -0.38539E-04   -0.10927E-03  4632   0.553E-01    0.422E-02
DAV:   7    -0.365665768438E+03    0.58623E-05   -0.11951E-04  3632   0.144E-01    0.106E-02
DAV:   8    -0.365665764409E+03    0.40284E-05   -0.39994E-05  2592   0.107E-01
   1 F= -.36566576E+03 E0= -.36566576E+03  d E =-.181374E-22

Sb2O3, as DFT relaxed it:
Fd-3m (origin choice 1); a 11.103, b 11.103, c 11.103, α 90.0, β 90.0, γ 90.0
Sb 32e 0.134 0.366 0.134
O 48f 0.312 0.000 0.500
Sb has 3 O at 1.99 Å.

The relaxation of Sb2O3 on the coarser k-mesh, printed by the script:
step   energy/eV  volume/Å³  force/(eV/Å)  pressure/GPa  cycles
   1  -300.32886    376.588        0.0124         -1.72      21
   2  -300.39897    369.106        0.0054        -1.445      11
   3  -300.51516    350.725        0.0081        -0.575      14
   4  -300.52911     339.68        0.0449         0.238      11
   5  -300.53051    342.171        0.0068        -0.036      15

VASP's OSZICAR for Sb2O3, on the final 4×4×4 k-mesh:
       N       E                     dE             d eps       ncg     rms          rms(c)
DAV:   1    -0.301864282387E+03   -0.30186E+03   -0.16884E+01  3888   0.548E+01    0.750E+00
DAV:   2    -0.300506360639E+03    0.13579E+01   -0.32380E+00  3848   0.337E+01    0.273E+00
DAV:   3    -0.300540455993E+03   -0.34095E-01   -0.70527E-01  3784   0.500E+00    0.128E+00
DAV:   4    -0.300534126414E+03    0.63296E-02   -0.65235E-02  3592   0.500E+00    0.436E-01
DAV:   5    -0.300531897847E+03    0.22286E-02   -0.16045E-02  3928   0.172E+00    0.141E-01
DAV:   6    -0.300532004497E+03   -0.10665E-03   -0.23268E-03  3448   0.801E-01    0.801E-02
DAV:   7    -0.300532034280E+03   -0.29783E-04   -0.59640E-04  3808   0.238E-01    0.286E-02
DAV:   8    -0.300532004078E+03    0.30202E-04   -0.63620E-05  2456   0.176E-01    0.137E-02
DAV:   9    -0.300532003389E+03    0.68851E-06   -0.10358E-04  2832   0.778E-02    0.111E-02
DAV:  10    -0.300531999018E+03    0.43712E-05   -0.40091E-06  1592   0.691E-02
   1 F= -.30053200E+03 E0= -.30053200E+03  d E =-.390277E-26

Mg3P2O8, as DFT relaxed it:
P21/c; a 5.074, b 8.154, c 8.801, α 90.0, β 121.2, γ 90.0
Mg 4e 0.491 0.857 0.393
Mg 2b 0.500 0.500 0.500
P 4e 0.840 0.805 0.803
O 4e 0.694 0.575 0.146
O 4e 0.686 0.866 0.241
O 4e 0.188 0.699 0.379
O 4e 0.765 0.855 0.945
Mg has 5 or 6 O at 1.96–2.13 Å; P has 4 O at 1.53–1.55 Å.

The relaxation of Mg3P2O8 on the coarser k-mesh, printed by the script:
step   energy/eV  volume/Å³  force/(eV/Å)  pressure/GPa  cycles
   1  -227.18361    316.685        0.0689        -1.439       8
   2  -227.21016    311.361        0.0123         -0.01       9

VASP's OSZICAR for Mg3P2O8, on the final 5×3×3 k-mesh:
       N       E                     dE             d eps       ncg     rms          rms(c)
DAV:   1    -0.227215546879E+03   -0.22722E+03   -0.46253E+00  4256   0.179E+01    0.237E+00
DAV:   2    -0.227213653157E+03    0.18937E-02   -0.13461E-01  4736   0.188E+00    0.171E+00
DAV:   3    -0.227211780672E+03    0.18725E-02   -0.34652E-02  4120   0.806E-01    0.413E-01
DAV:   4    -0.227211171448E+03    0.60922E-03   -0.22904E-03  4864   0.405E-01    0.126E-01
DAV:   5    -0.227211089514E+03    0.81934E-04   -0.10706E-03  4840   0.159E-01    0.720E-02
DAV:   6    -0.227211063382E+03    0.26132E-04   -0.16211E-04  4752   0.943E-02    0.899E-03
DAV:   7    -0.227211066556E+03   -0.31737E-05   -0.53351E-06  2400   0.202E-02
   1 F= -.22721107E+03 E0= -.22721107E+03  d E =-.276037E-19

MgO, as DFT relaxed it:
Fm-3m; a 4.187, b 4.187, c 4.187, α 90.0, β 90.0, γ 90.0
Mg 4a 0.000 0.000 0.000
O 4b 0.500 0.000 0.000
Mg has 6 O at 2.09 Å.

The relaxation of MgO on the coarser k-mesh, printed by the script:
step  energy/eV  volume/Å³  force/(eV/Å)  pressure/GPa  cycles
   1  -15.89307     18.526             0        -1.621       8
   2  -15.89396     18.345             0          0.04       9

VASP's OSZICAR for MgO, on the final 10×10×10 k-mesh:
       N       E                     dE             d eps       ncg     rms          rms(c)
DAV:   1    -0.158961490043E+02   -0.15896E+02   -0.30556E-01  3568   0.204E+00    0.308E-01
DAV:   2    -0.158939698808E+02    0.21791E-02   -0.12024E-02  4048   0.381E-01    0.163E-01
DAV:   3    -0.158939536580E+02    0.16223E-04   -0.28917E-04  3632   0.553E-02    0.951E-02
DAV:   4    -0.158939907306E+02   -0.37073E-04   -0.15520E-04  4128   0.864E-02    0.908E-03
DAV:   5    -0.158939936847E+02   -0.29541E-05   -0.66252E-06  3520   0.122E-02    0.580E-03
DAV:   6    -0.158939927715E+02    0.91318E-06   -0.25627E-06  4128   0.789E-03    0.358E-04
DAV:   7    -0.158939925594E+02    0.21211E-06   -0.27786E-08  2304   0.733E-04
   1 F= -.15893993E+02 E0= -.15893993E+02  d E =-.143184E-42
